# Inelastic neutron scattering: VCo5F20, polymorph S5

The nominal charges in VCo5F20 are V +5, Co +3 and F -1.

Inelastic neutron scattering of polymorph S5: peaks of a powder's coherent one-phonon spectrum at 20 K, from the learned potential's phonons, averaged over Q from 2 to 10 1/Å
A peak is a bin, 1.30 meV wide, that stands over three combined standard errors above the dip between it and any higher one. The search starts after the first bin that lies wholly above 0.1 THz, and at most the ten highest are listed.
| Energy (meV) | THz | S (fm² per meV and atom) | Standard error of S over ten batches of directions |
| --- | --- | --- | --- |
| 5.9 | 1.42 | 0.1513 | ±0.0045 |
| 8.5 | 2.04 | 0.1197 | ±0.0016 |
| 13.7 | 3.30 | 0.1102 | ±0.0013 |
| 20.2 | 4.87 | 0.1029 | ±0.0013 |
| 25.4 | 6.13 | 0.0791 | ±0.0006 |
| 33.2 | 8.02 | 0.0437 | ±0.0006 |
| 38.4 | 9.28 | 0.0603 | ±0.0008 |
| 55.3 | 13.36 | 0.0171 | ±0.0001 |
| 61.8 | 14.94 | 0.0173 | ±0.0004 |
| 76.1 | 18.40 | 0.0110 | ±0.0003 |

Limits and warnings
The bars cover the sampling alone. Incoherent scattering, absorption, scattering by several phonons and the modes' widths are left out, as is which Q and E an instrument can reach.
In S5 50% of the rms force at 600 K isn't harmonic, so its values at that temperature and above are rough.
No separate long-range electric term is added to the phonons, so the splitting of longitudinal from transverse optical modes is missing at Γ and rough near it.
The potential has no spins, and magnetic scattering is left out.

Wall time and hardware
The phonons, the pair distributions and the neutron spectra together, in the learned potential, for S5 (52 atoms in the cell): 30 s on one H100 and 20 CPU cores, both shared with up to five other calculations.
